# A search for the easiest hydrolysis for F1-1: K3Na7Li8Si6O3F36

Its self-consistent runs, the preliminary ones and those for corrections included. Energies and band edges depend on the cutoff and k-points, and different programs and functionals share no zero
| Program | Functional | Cutoff (eV) | Cell | Å³/atom | k-points | Energy (eV) | Pressure (GPa) | Largest force (eV/Å) |
| --- | --- | --- | --- | --- | --- | --- | --- | --- |
| VASP | r2scan+rvv10 (spin) | 500 | Li1F1 | 8.176 | 20 | −13.27824 |  | 0.0000 |
| VASP | r2scan+rvv10 | 600 | Li1F1 | 7.865 | 16 | −13.28396 | 0.098 | 0.0000 |
| VASP | r2scan+rvv10 | 600 | Li1F1 | 7.865 | 56 | −13.28395 | −0.220 | 0.0000 |
| VASP | r2scan+rvv10 (spin) | 500 | Na1F1 | 12.387 | 16 | −12.08489 |  | 0.0000 |
| VASP | r2scan+rvv10 | 600 | Na1F1 | 11.807 | 10 | −12.09076 | −0.020 | 0.0000 |
| VASP | r2scan+rvv10 | 600 | Na1F1 | 11.807 | 35 | −12.09080 | 0.127 | 0.0000 |
| VASP | r2scan+rvv10 (spin) | 500 | Si3O6 | 12.652 | 13 | −88.07432 |  | 0.0494 |
| VASP | r2scan+rvv10 | 600 | Si3O6 | 12.206 | 7 | −88.09408 | −0.076 | 0.0245 |
| VASP | r2scan+rvv10 | 600 | Si3O6 | 12.206 | 27 | −88.09413 | −0.070 | 0.0245 |
| VASP | r2scan+rvv10 (spin) | 500 | K4Si2F12 | 13.793 | 8 | −145.88964 |  | 0.0927 |
| VASP | r2scan+rvv10 | 600 | K4Si2F12 | 13.277 | 6 | −145.90133 | 0.106 | 0.0074 |
| VASP | r2scan+rvv10 | 600 | K4Si2F12 | 13.277 | 21 | −145.90154 | 0.073 | 0.0069 |
| VASP | r2scan+rvv10 | 600 | O1H2 | 650.000 | 1 | −15.06425 | −0.002 | 0.0013 |
| VASP | r2scan+rvv10 | 600 | O1H2 | 650.000 | 1 | −15.06426 | −0.002 | 0.0012 |
| VASP | r2scan+rvv10 | 600 | F1H1 | 975.000 | 1 | −9.02222 | 0.001 | 0.0003 |
| VASP | r2scan+rvv10 | 600 | F1H1 | 975.000 | 1 | −9.02222 | 0.001 | 0.0004 |
| VASP | r2scan+rvv10 (spin) | 500 | Li1H1F2 | 8.334 | 28 | −23.05743 |  | 0.1039 |
| VASP | r2scan+rvv10 | 600 | Li1H1F2 | 8.149 | 16 | −23.04864 | 0.025 | 0.0003 |
| VASP | r2scan+rvv10 | 600 | Li1H1F2 | 8.149 | 80 | −23.04884 | −0.257 | 0.0013 |
| VASP | r2scan+rvv10 (spin) | 500 | Na1H1F2 | 11.593 | 16 | −21.98204 |  | 0.1057 |
| VASP | r2scan+rvv10 | 600 | Na1H1F2 | 11.304 | 16 | −21.98053 | 0.001 | 0.0003 |
| VASP | r2scan+rvv10 | 600 | Na1H1F2 | 11.304 | 58 | −21.98195 | 0.134 | 0.0005 |
| VASP | r2scan+rvv10 (spin) | 500 | Si4H4O10 | 12.415 | 9 | −148.35507 |  | 0.1113 |
| VASP | r2scan+rvv10 | 600 | Si4H4O10 | 12.088 | 7 | −148.42636 | −0.020 | 0.0044 |
| VASP | r2scan+rvv10 | 600 | Si4H4O10 | 12.088 | 31 | −148.42720 | −0.042 | 0.0064 |
| VASP | r2scan+rvv10 (spin) | 500 | K4Na4Si4F24 | 13.726 | 6 | −270.50140 |  | 0.0888 |
| VASP | r2scan+rvv10 | 600 | K4Na4Si4F24 | 12.989 | 6 | −270.53371 | −0.015 | 0.0204 |
| VASP | r2scan+rvv10 | 600 | K4Na4Si4F24 | 12.989 | 16 | −270.53481 | −0.020 | 0.0191 |
